# Thermal expansion and heat capacity: Li2Cr2AsBr5, polymorph S7

The nominal charges in Li2Cr2AsBr5 are Li +1, Cr +3, As -3 and Br -1.

Thermal expansion and heat capacity of polymorph S7, from harmonic phonons in the learned potential
| At 300 K | Value | Error bar | The bar covers |
| --- | --- | --- | --- |
| Volume expansion, first order (10⁻⁶/K) | 89.8 | ±17.3 | supercell, mesh and strain; the two theories |
| Volume expansion, quasi-harmonic over volume (10⁻⁶/K) | 107.1 | ±17.5 | the two theories; the fit's range |
| Grüneisen parameter, αBV/Cv | 1.18 | ±0.23 | supercell, mesh and strain; the two theories |
| Cp (J/(K mol of atoms)) | 24.37 | ±0.30 | supercell, mesh and strain; the expansion's bar |
| Vibrational entropy (J/(K mol of atoms)) | 37.80 | ±0.01 | supercell, mesh and strain |
| Static bulk modulus (GPa) | 21.6 | ±0.1 | supercell, mesh and strain |
| Bulk modulus, quasi-harmonic over volume (GPa) | 16.8 | ±0.3 | the fit's range |
| Cp (J/(g K)) | 0.411 | ±0.005 | supercell, mesh and strain; the expansion's bar |
| Debye temperature of the hot limit, from the mean square frequency (K) | 323 | not calculated | nothing |

Linear expansion of S7 at 300 K, to first order (10⁻⁶/K)
| Run | Along a | Along b | Along c | Least principal value | Middle | Greatest |
| --- | --- | --- | --- | --- | --- | --- |
| Main | 12.7 | 11.7 | 65.5 | 11.7 | 12.4 | 65.7 |
| Repeated with other settings | 12.5 | 11.5 | 65.6 | 11.5 | 12.0 | 65.7 |

Against temperature
| T (K) | Volume expansion, first order (10⁻⁶/K) | Volume expansion, quasi-harmonic over volume (10⁻⁶/K) | Cp, first order (J/(g K)) | Bulk modulus, quasi-harmonic over volume (GPa) |
| --- | --- | --- | --- | --- |
| 100 | 70.2 | 75.2 | 0.289 | 19.8 |
| 200 | 85.6 | 96.1 | 0.382 | 18.3 |
| 300 | 89.8 | 107.1 | 0.411 | 16.8 |
| 400 | 91.4 | 116.9 | 0.426 | 15.2 |

Sources of the error bar on the first-order volume expansion of S7, added in quadrature
| Source | Arithmetic | Change (10⁻⁶/K) |
| --- | --- | --- |
| supercell, mesh and strain | 89.22 − 89.82 | −0.60 |
| the two theories | 107.15 − 89.82 | 17.33 |

Limits and warnings
No bar covers anharmonicity beyond the quasi-harmonic level or the functional's error.
The potential has no spins, so magnetic order, its heat capacity and its coupling to the lattice are left out.
In S7 41% of the rms force at 300 K isn't harmonic, so its values at that temperature and above are rough.
No separate long-range electric term is added to the phonons, so the splitting of longitudinal from transverse optical modes is missing at Γ and rough near it.
Values above room temperature assume that the phase survives.

Wall time and hardware
The relaxation and the phonons at rest, under strain and at each volume, with their tests, in the learned potential, for S7 (20 atoms in the cell): 47 s on one H100 and 20 CPU cores, both shared with up to five other calculations.


The route over volume fits a parabola to the phonons' free energy and entropy. On the same volumes, other polynomials give:
| T (K) | Fit | Volume expansion (10⁻⁶/K) | Bulk modulus (GPa) |
| --- | --- | --- | --- |
| 300 | Parabola, as above | 107.1 | 16.8 |
| 300 | Cubic | 97.2 | 18.4 |
| 300 | Quartic | 97.3 | 18.4 |
| 400 | Parabola, as above | 116.9 | 15.2 |
| 400 | Cubic | 93.4 | 18.4 |
| 400 | Quartic | 93.7 | 18.4 |
So these quasi-harmonic values hang on the fit's order, which no bar covers. The higher orders also follow the noise more, so they
  don't replace the parabola's.